# Optical properties: NaLi6Cr8CuO28, polymorph S38

The nominal charges in NaLi6Cr8CuO28 are Na +1, Li +1, Cr +6, Cu +1 and O -2.

Optical properties of NaLi6Cr8CuO28 in polymorph S38
Structure: S38 (P1), 44 atoms
Method: independent electrons in r²SCAN+rVV10, shifted by 0.78 eV to HSE06's gap
Left out: excitons, local fields (not in the ±; a field response has them), transitions that need a phonon, spin–orbit coupling in the spectrum, bands over 24 eV up


VASP, static dielectric tensor before the shift
     E(ev)        X           Y           Z          XY          YZ          ZX
    0.000000    6.619216    6.355465    6.355258    0.352569    0.108187   -0.107206

VASP, HSE06's levels at the band edges (eV)
 k-point    11 :       0.5000    0.0000    0.0000
  band No.  band energies     occupation
    157       1.2376      2.00000
    158       1.4763      2.00000
    159       3.3764      0.00000
    160       3.4931      0.00000
 k-point     3 :       0.0000    0.3333    0.0000
  band No.  band energies     occupation
    157       1.3191      2.00000
    158       1.4264      2.00000
    159       3.2551      0.00000
    160       3.4022      0.00000

Direct transitions in r²SCAN+rVV10, with oscillator strengths f along x, y, z
lowest: 1.047 eV at (0.5, 0.333, 0.5), (Cu d 65%, O p 19% and Cr d 13%) → (Cr d 71% and O p 23%), f = 0.0580, 0.0818, 0.0041

First and highest prominent peaks of the mean ε₂ below 12 eV
2.06 eV: 5.03, Cu d → Cr d 44% and Cu d → O p 16%
4.28 eV: 6.17, O p → Cr d 57% and O p → O p 23%
6.46 eV: 4.82, O p → Cr d 54% and O p → O p 27%

Colour of daylight after 10 µm (CIELAB)
after the shift: L* 4, a* 32, b* 8
with no shift: L* 0, a* 0, b* 0

Values (± is the change between k-meshes, and at least the last digit; the spectrum's two meshes share their count along a₃)
Gap in r²SCAN+rVV10 (eV): 1.00
Gap in HSE06 (eV): 1.78 ± 0.04
Least direct gap after the shift (eV): 1.83 ± 0.04
Mean electronic permittivity after the shift: 5.40 ± 0.04
Most that the missing bands could add to it, by the sum rule: 0.82
Mean permittivity with no shift: 6.44
Mean index at 1064 nm: 2.440 ± 0.017
Birefringence at 1064 nm without local fields: 0.151 ± 0.020
Energy at which absorption first reaches 1 per µm (eV): 1.83 ± 0.04
Absorption 0.5 eV above the least direct gap (1/µm): 12.9 ± 1.4
Exciton's radius in the hydrogen model (Å): 0.5 (under the model's least radius, 8; binding: no value)
Ideal solar efficiency of a 500 nm film (%): 24.6 ± 1.4
Solar limit of a perfect absorber with the same gap (%): 27.5 ± 0.8



Wall time and hardware
Rough PBE steps, only to start the orbitals (for the spectrum), in VASP at 600 eV, 44 atoms of S38 (P1), 10 k-points, 200 bands: 344 s on 16 CPU cores (AMD EPYC)
r²SCAN+rVV10, self-consistent (for the spectrum), in VASP at 600 eV, 44 atoms of S38 (P1), 10 k-points, 200 bands: 1145 s on 16 CPU cores (AMD EPYC)
r²SCAN+rVV10, dielectric function at the held density (for the spectrum), in VASP at 600 eV, 44 atoms of S38 (P1), 8 k-points, 320 bands: 255 s on 16 CPU cores (AMD EPYC)
r²SCAN+rVV10, dielectric function at the held density (for the spectrum), in VASP at 600 eV, 44 atoms of S38 (P1), 14 k-points, 320 bands: 426 s on 16 CPU cores (AMD EPYC)
r²SCAN+rVV10, dipoles at single k-points at the held density (for the spectrum), in VASP at 600 eV, 44 atoms of S38 (P1), 4 k-points, 208 bands: 160 s on 16 CPU cores (AMD EPYC)
Rough PBE steps, only to start the orbitals (for HSE06's gap), in VASP at 500 eV, 44 atoms of S38 (P1), 10 k-points, 198 bands: 318 s on 16 CPU cores (AMD EPYC)
r²SCAN, self-consistent (for HSE06's gap), in VASP at 500 eV, 44 atoms of S38 (P1), 10 k-points, 198 bands: 1051 s on 16 CPU cores (AMD EPYC)
r²SCAN, continued with the band edges' points (for HSE06's gap), in VASP at 500 eV, 44 atoms of S38 (P1), 11 k-points, 198 bands: 312 s on 16 CPU cores (AMD EPYC)
HSE06, self-consistent from converged r²SCAN orbitals (for HSE06's gap), in VASP at 500 eV, 44 atoms of S38 (P1), 11 k-points, 192 bands: 15331 s on 16 CPU cores (AMD EPYC)
Rough PBE steps, only to start the orbitals (for the error bar of HSE06's gap), in VASP at 500 eV, 44 atoms of S38 (P1), 4 k-points, 198 bands: 143 s on 16 CPU cores (AMD EPYC)
r²SCAN, self-consistent (for the error bar of HSE06's gap), in VASP at 500 eV, 44 atoms of S38 (P1), 4 k-points, 198 bands: 347 s on 16 CPU cores (AMD EPYC)
r²SCAN, continued with the band edges' points (for the error bar of HSE06's gap), in VASP at 500 eV, 44 atoms of S38 (P1), 5 k-points, 200 bands: 142 s on 16 CPU cores (AMD EPYC)
HSE06, self-consistent from converged r²SCAN orbitals (for the error bar of HSE06's gap), in VASP at 500 eV, 44 atoms of S38 (P1), 5 k-points, 192 bands: 1671 s on 16 CPU cores (AMD EPYC)

Further known sources of error: the limited number of empty bands.
